# Phonons of MoPbO4 in DFT: Sr2Eu2MnMo12Pb7O36

Calculated with VASP (r²SCAN+rVV10) and phonopy.

## The displacements

| Run | Atom | Displacement (Å) | Energy above the undisplaced cell (meV) | Restoring force over displacement (eV/Å²) | Electronic steps |
| --- | --- | --- | --- | --- | --- |
| 1 | O 1 | 0.0156 −0.0052 0.0114 | 2.87 | 10.467 | 10 |
| 2 | O 1 | −0.0052 −0.0156 0.0114 | 1.87 | 7.165 | 9 |
| 3 | O 1 | −0.0052 −0.0156 −0.0114 | 7.14 | 33.330 | 9 |
| 4 | Mo 41 | 0.0156 −0.0052 0.0114 | 11.98 | 57.301 | 9 |
| 5 | Pb 51 | 0.0156 −0.0052 0.0114 | 1.58 | 4.735 | 9 |
| 6 | O 1 | −0.0156 0.0052 −0.0114 | 2.60 | 10.482 | 9 |
| 7 | O 1 | 0.0052 0.0156 −0.0114 | 2.31 | 7.338 | 9 |
| 8 | O 1 | 0.0052 0.0156 0.0114 | 6.85 | 30.286 | 9 |
| 9 | Mo 41 | −0.0156 0.0052 −0.0114 | 11.48 | 53.631 | 9 |
| 10 | Pb 51 | −0.0156 0.0052 −0.0114 | 1.58 | 4.724 | 9 |

## The run that the report quotes

```
DAV:   3    -0.117331771093E+04    0.81179E-02   -0.16570E-01  1112   0.210E+00    0.934E-01
DAV:   4    -0.117331381212E+04    0.38988E-02   -0.47093E-02  1200   0.857E-01    0.293E-01
DAV:   5    -0.117331456815E+04   -0.75602E-03   -0.63847E-03  1144   0.380E-01    0.151E-01
DAV:   6    -0.117331455260E+04    0.15547E-04   -0.13952E-03  1208   0.186E-01    0.514E-02
DAV:   7    -0.117331458226E+04   -0.29664E-04   -0.23722E-04  1144   0.584E-02    0.220E-02
DAV:   8    -0.117331458484E+04   -0.25704E-05   -0.29957E-05  1000   0.307E-02    0.101E-02
DAV:   9    -0.117331458588E+04   -0.10489E-05   -0.46526E-06   536   0.130E-02
   1 F= -.11733146E+04 E0= -.11733146E+04  d E =-.547912E-73
```

```
  FREE ENERGIE OF THE ION-ELECTRON SYSTEM (eV)
  ---------------------------------------------------
  free  energy   TOTEN  =     -1173.31458588 eV

  energy  without entropy=    -1173.31458588  energy(sigma->0) =    -1173.31458588
 POSITION                                       TOTAL-FORCE (eV/Angst)
 -----------------------------------------------------------------------------------
      3.48342     -9.59861      9.96532        -0.017565      0.001725      0.016214
     -1.94937     -9.59861     -2.01191        -0.018902     -0.012404      0.000760
      0.76703    -12.31501      3.97670        -0.013278     -0.005345      0.004655
      6.19982     -6.88222      3.97670        -0.041081     -0.004396     -0.027886
      0.76703     -6.88222      3.97670        -0.011369      0.002524     -0.003532
      3.98336     -8.91621      6.97101        -0.008817      0.016484      0.007118
      1.26696     -0.76703      0.98240        -0.006886      0.013574      0.002790
      1.26696    -11.63261      0.98240        -0.007861      0.020490      0.007262
      3.98336    -14.34900      6.97101        -0.005916      0.017500      0.001529
      1.26696     -6.19982      0.98240         0.447395     -0.241791      0.362326
     -1.26696    -10.09856      0.98240         0.007183     -0.015771      0.006317
      1.44943    -12.81495      6.97101        -0.009325     -0.014533      0.011107
     -1.26696     -4.66577      0.98240         0.181276     -0.108408     -0.034825
      1.44943     -7.38216      6.97101         0.003202     -0.013368      0.005132
      4.16582    -10.09856      0.98240        -0.006748     -0.007187      0.004115
     -0.76702    -14.84894      3.97670         0.016381     -0.001156      0.022592
      4.66577     -9.41615      3.97670         0.005119     -0.002530      0.006948
     -0.76702     -9.41615      3.97670         0.020382      0.010436      0.003034
      4.66577     -3.98336      3.97670         0.006087     -0.001475      0.001538
     -3.48342    -12.13254     -2.01191         0.018097      0.008831      0.007362
      0.76702     -9.59861     -0.98240        -0.010313     -0.002812     -0.003528
      3.48342    -12.31501      5.00622        -0.019814     -0.007772     -0.006244
      0.76702     -4.16582     -0.98240         0.011667     -0.091769      0.097561
      3.48342     -6.88222      5.00622        -0.019556      0.004203     -0.013487
     -1.94937     -6.88222      5.00622        -0.013832     -0.005081     -0.006581
      3.98336    -11.63260      8.00052        -0.007638      0.015387     -0.003880
      1.26696     -3.48342      2.01191         0.013111     -0.011438     -0.025416
      1.26696    -14.34900      2.01191        -0.009099      0.016662     -0.002042
     -1.44943     -6.19981     -3.97670        -0.000918      0.012442     -0.016896
      1.26696     -8.91621      2.01191        -0.000637      0.027117     -0.016777
      1.94937    -14.84894      5.00622         0.011114      0.001064     -0.004503
     -0.76703     -6.69975     -0.98240         0.183435      0.149795      0.176024
      1.94937     -9.41615      5.00622         0.012471      0.001891     -0.009559
      7.38215     -3.98336      5.00622         0.018479      0.008466     -0.005506
     -0.76703    -12.13254     -0.98240         0.015029     -0.003477     -0.013862
     -1.26696     -7.38216      2.01191         0.022586     -0.011251     -0.008176
      1.44943    -10.09855      8.00052         0.009703     -0.019654     -0.004935
      4.16582    -12.81494      2.01191         0.009591     -0.012431      0.001036
     -1.26696    -12.81494      2.01191         0.006076     -0.016288     -0.006629
      4.16582     -7.38216      2.01191        -0.018563     -0.002306     -0.021298
      0.01556     -5.43798      0.01144        -0.911269      0.319278     -0.619032
      2.71639     -8.14918      5.98861         0.008770     -0.003812      0.004869
      0.00000     -0.00000      0.00000         0.004094     -0.004532     -0.000590
     -0.00000    -10.86558      0.00000         0.002607      0.000242      0.004115
      2.71639    -13.58197      5.98861         0.014001     -0.002146     -0.001382
      2.71639    -10.86558      8.98292        -0.002049      0.001051     -0.003658
     -2.71639    -10.86558     -2.99431        -0.025749      0.009315      0.008017
     -0.00000    -13.58197      2.99431         0.004246      0.009261     -0.007153
      5.43279     -8.14918      2.99431         0.043991      0.011868      0.045262
     -0.00000     -8.14918      2.99431        -0.022590     -0.031277      0.030782
     -2.71639     -8.14918      0.00000         0.018175      0.023352     -0.013520
     -0.00000    -10.86558      5.98861        -0.000341      0.008666     -0.007849
      5.43279     -5.43279      5.98861         0.023004     -0.029882     -0.001178
     -2.71639    -13.58197      0.00000        -0.002927     -0.000417      0.008382
      2.71639     -8.14918     -0.00000         0.038507     -0.048644     -0.019547
      5.43279     -8.14918      8.98292         0.008920      0.008591     -0.020490
      0.00000     -8.14918     -2.99431        -0.010315      0.018360      0.018513
      2.71639    -10.86558      2.99431         0.005462     -0.001037      0.002767
     -2.71639    -10.86558      2.99431        -0.008335     -0.013874      0.011199
      2.71639     -5.43279      2.99431         0.041533      0.009691      0.050634
 -----------------------------------------------------------------------------------
    total drift:                                0.000038      0.000052     -0.000180
```

## Frequencies at the wave vectors that the supercell holds, in THz

(−0.200, −0.400, −0.200): 1.54 1.67 1.86 1.90 2.15 2.61 2.84 2.87 3.09 3.17 3.44 3.47 4.94 5.05 5.22 5.41 5.73 6.20 8.27 8.99 9.08 9.39 9.87 10.47 10.73 10.93 11.19 11.64 22.69 22.92 22.98 23.26 24.44 25.61 26.42 26.54

Further known sources of error: the phonons' missing dipole–dipole term.
